# Phonons of PbSeF6 in DFT: Na4MnSiPt2Pb4CSeF36

Calculated with VASP (r²SCAN+rVV10) and phonopy.

## The displacements

| Run | Atom | Displacement (Å) | Energy above the undisplaced cell (meV) | Restoring force over displacement (eV/Å²) | Electronic steps |
| --- | --- | --- | --- | --- | --- |
| 1 | F 1 | −0.0123 0.0000 0.0158 | 4.92 | 20.245 | 9 |
| 2 | F 1 | −0.0134 0.0000 −0.0149 | 2.05 | 6.302 | 9 |
| 3 | F 1 | 0.0000 −0.0200 0.0000 | 2.67 | 8.743 | 9 |
| 4 | F 13 | −0.0123 0.0000 0.0158 | 1.71 | 4.488 | 9 |
| 5 | F 13 | −0.0134 0.0000 −0.0149 | 2.32 | 7.893 | 9 |
| 6 | F 13 | 0.0000 −0.0200 0.0000 | 1.92 | 5.848 | 9 |
| 7 | F 25 | −0.0123 0.0000 0.0158 | 1.78 | 5.341 | 9 |
| 8 | F 25 | −0.0134 0.0000 −0.0149 | 1.89 | 4.832 | 9 |
| 9 | F 25 | 0.0000 −0.0200 0.0000 | 1.22 | 2.386 | 9 |
| 10 | F 37 | −0.0123 0.0000 0.0158 | 1.55 | 4.019 | 9 |
| 11 | F 37 | −0.0134 0.0000 −0.0149 | 2.20 | 7.532 | 9 |
| 12 | F 37 | 0.0000 −0.0200 0.0000 | 2.39 | 8.326 | 9 |
| 13 | F 49 | −0.0123 0.0000 0.0158 | 1.61 | 4.159 | 9 |
| 14 | F 49 | −0.0134 0.0000 −0.0149 | 2.80 | 10.598 | 9 |
| 15 | F 49 | 0.0000 −0.0200 0.0000 | 2.23 | 7.601 | 9 |
| 16 | F 61 | −0.0123 0.0000 0.0158 | 1.82 | 5.093 | 9 |
| 17 | F 61 | −0.0134 0.0000 −0.0149 | 1.83 | 5.144 | 9 |
| 18 | F 61 | 0.0000 −0.0200 0.0000 | 2.12 | 6.452 | 9 |
| 19 | Se 73 | −0.0123 0.0000 0.0158 | 7.60 | 34.743 | 9 |
| 20 | Se 73 | −0.0134 0.0000 −0.0149 | 6.27 | 27.269 | 9 |
| 21 | Se 73 | 0.0000 −0.0200 0.0000 | 6.83 | 29.620 | 9 |
| 22 | Pb 85 | −0.0123 0.0000 0.0158 | 2.26 | 7.589 | 9 |
| 23 | Pb 85 | −0.0134 0.0000 −0.0149 | 1.96 | 6.010 | 9 |
| 24 | Pb 85 | 0.0000 −0.0200 0.0000 | 1.87 | 5.689 | 9 |
| 25 | F 1 | 0.0123 0.0000 −0.0158 | 5.15 | 22.443 | 9 |
| 26 | F 1 | 0.0134 0.0000 0.0149 | 2.00 | 6.276 | 9 |
| 27 | F 1 | 0.0000 0.0200 0.0000 | 2.46 | 9.120 | 9 |
| 28 | F 13 | 0.0123 0.0000 −0.0158 | 1.65 | 4.541 | 9 |
| 29 | F 13 | 0.0134 0.0000 0.0149 | 2.30 | 7.453 | 9 |
| 30 | F 13 | 0.0000 0.0200 0.0000 | 1.94 | 5.698 | 9 |
| 31 | F 25 | 0.0123 0.0000 −0.0158 | 1.91 | 5.377 | 9 |
| 32 | F 25 | 0.0134 0.0000 0.0149 | 1.57 | 4.730 | 9 |
| 33 | F 25 | 0.0000 0.0200 0.0000 | 1.27 | 2.306 | 9 |
| 34 | F 37 | 0.0123 0.0000 −0.0158 | 1.64 | 4.159 | 9 |
| 35 | F 37 | 0.0134 0.0000 0.0149 | 2.42 | 7.820 | 9 |
| 36 | F 37 | 0.0000 0.0200 0.0000 | 2.40 | 7.904 | 9 |
| 37 | F 49 | 0.0123 0.0000 −0.0158 | 1.60 | 4.137 | 9 |
| 38 | F 49 | 0.0134 0.0000 0.0149 | 3.14 | 11.364 | 9 |
| 39 | F 49 | 0.0000 0.0200 0.0000 | 2.25 | 7.061 | 9 |
| 40 | F 61 | 0.0123 0.0000 −0.0158 | 1.75 | 5.072 | 9 |
| 41 | F 61 | 0.0134 0.0000 0.0149 | 1.82 | 5.390 | 9 |
| 42 | F 61 | 0.0000 0.0200 0.0000 | 2.08 | 6.777 | 9 |
| 43 | Se 73 | 0.0123 0.0000 −0.0158 | 7.41 | 32.543 | 9 |
| 44 | Se 73 | 0.0134 0.0000 0.0149 | 6.14 | 27.091 | 9 |
| 45 | Se 73 | 0.0000 0.0200 0.0000 | 6.72 | 30.401 | 9 |
| 46 | Pb 85 | 0.0123 0.0000 −0.0158 | 2.26 | 7.288 | 9 |
| 47 | Pb 85 | 0.0134 0.0000 0.0149 | 2.03 | 6.245 | 9 |
| 48 | Pb 85 | 0.0000 0.0200 0.0000 | 1.94 | 5.596 | 9 |

## The run that the report quotes

```
DAV:   3    -0.124384183962E+04    0.10190E-01   -0.23395E-01  1656   0.167E+00    0.947E-01
DAV:   4    -0.124384241307E+04   -0.57345E-03   -0.52280E-02  1696   0.119E+00    0.427E-01
DAV:   5    -0.124384055003E+04    0.18630E-02   -0.87882E-03  1696   0.379E-01    0.678E-02
DAV:   6    -0.124384075194E+04   -0.20191E-03   -0.17749E-03  1704   0.138E-01    0.555E-02
DAV:   7    -0.124384076774E+04   -0.15800E-04   -0.78297E-05  1432   0.508E-02    0.354E-02
DAV:   8    -0.124384078514E+04   -0.17401E-04   -0.65994E-05  1448   0.467E-02    0.540E-03
DAV:   9    -0.124384078729E+04   -0.21528E-05   -0.12379E-05   864   0.195E-02
   1 F= -.12438408E+04 E0= -.12438408E+04  d E =-.423012E-21
```

```
  FREE ENERGIE OF THE ION-ELECTRON SYSTEM (eV)
  ---------------------------------------------------
  free  energy   TOTEN  =     -1243.84078729 eV

  energy  without entropy=    -1243.84078729  energy(sigma->0) =    -1243.84078729
 POSITION                                       TOTAL-FORCE (eV/Angst)
 -----------------------------------------------------------------------------------
     -5.20339    -10.26931      0.97315         0.000569      0.008128      0.002816
     -9.74880    -10.26931      0.95201         0.007971      0.015127     -0.009848
     -8.00568    -10.26931     -7.15668         0.002877      0.009518     -0.000281
     -9.30440     -4.13755      3.01779         0.000876     -0.000897     -0.002706
     -7.56128     -4.13755     -5.09090         0.000557      0.003723     -0.000126
     -4.75899     -4.13755      3.03893        -0.002656      0.004338     -0.000140
     -3.88743     -1.99422     -1.01542        -0.003615     -0.010536      0.004549
     -8.43284     -1.99422     -1.03656        -0.002582     -0.009339      0.000837
     -5.63055     -1.99422      7.09327        -0.002065     -0.009125      0.000289
     -6.07495     -8.12599      5.02749        -0.005764      0.000142      0.001063
     -4.33183     -8.12599     -3.08120        -0.084439      0.123554      0.100208
     -8.87724     -8.12599     -3.10233         0.001331     -0.002782      0.001551
     -8.10199     -8.59865      1.25069         0.001758      0.012782      0.008814
     -6.35887     -8.59865     -6.85800         0.005120      0.009312      0.006062
     -3.55658     -8.59865      1.27182         0.002422      0.006153      0.006127
     -6.40580     -2.46688      2.74025         0.000334     -0.006416      0.004995
    -10.95121     -2.46688      2.71911         0.002410     -0.015841      0.009623
     -9.20809     -2.46688     -5.38958         0.000057     -0.004369      0.003794
     -7.27736     -3.66488      6.79459        -0.002863     -0.007714     -0.005376
     -5.53424     -3.66488     -1.31410        -0.002080     -0.004751     -0.002128
    -10.07965     -3.66488     -1.33523        -0.001433     -0.002940     -0.001012
     -2.68502     -9.79665     -2.78252         0.008642      0.028365     -0.009627
     -7.23043     -9.79665     -2.80366        -0.003874      0.006036     -0.003181
     -4.42814     -9.79665      5.32617        -0.000453      0.005273     -0.004813
     -6.56265     -0.43849      4.73259         0.012314     -0.003999      0.005033
     -4.81952     -0.43849     -3.37610        -0.002891     -0.010322      0.009976
     -9.36493     -0.43849     -3.39724         0.001263     -0.002860      0.007204
     -3.39973     -6.57026     -0.72052        -0.002937     -0.001546     -0.013446
     -7.94514     -6.57026     -0.74165        -0.001054      0.001304      0.000023
    -12.49055     -6.57026     -0.76279        -0.006396      0.000630     -0.004794
     -8.81671    -11.82504      3.31269         0.009647     -0.014504     -0.011552
     -7.07358    -11.82504     -4.79600        -0.013620     -0.001733     -0.005012
     -4.27130    -11.82504      3.33383        -0.001514      0.002396     -0.005758
     -5.69109     -5.69327      0.67824        -0.006061      0.000032      0.009026
    -10.23650     -5.69327      0.65711         0.006444     -0.002737      0.014569
     -1.14568     -5.69327      0.69938         0.007445      0.000375      0.000610
     -1.47727     -1.28323     -0.17791        -0.000950     -0.008688      0.002775
     -6.02268     -1.28323     -0.19904        -0.004168     -0.005924     -0.000950
    -10.56809     -1.28323     -0.22018        -0.001447     -0.008422     -0.002891
     -8.48511     -7.41500      4.18998         0.065210      0.168221      0.046431
     -6.74199     -7.41500     -3.91871         0.015054      0.008514      0.004433
     -3.93970     -7.41500      4.21111         0.006849      0.003553      0.004032
     -7.61355    -10.98030      0.13563         0.004194      0.006430     -0.000047
    -12.15896    -10.98030      0.11450         0.002963      0.006154     -0.001578
     -3.06814    -10.98030      0.15677         0.002391      0.006211      0.003612
     -6.89424     -4.84854      3.85530        -0.011215     -0.008409     -0.005038
     -5.15112     -4.84854     -4.25339        -0.007988     -0.011746     -0.004954
     -9.69653     -4.84854     -4.27452        -0.007332     -0.001848     -0.002876
     -5.88338     -7.64374      2.66627        -0.013053      0.005881     -0.006762
    -10.42879     -7.64374      2.64513        -0.074128      0.149379     -0.066116
     -8.68567     -7.64374     -5.46356        -0.007752      0.003486     -0.007182
     -8.62441     -1.51197      1.32467         0.003906     -0.009103      0.000294
     -6.88129     -1.51197     -6.78402        -0.000680     -0.009719     -0.000531
     -4.07900     -1.51197      1.34581         0.003139     -0.005480      0.002912
     -3.20744     -4.61980     -2.70854         0.009508     -0.009287      0.007046
     -7.75285     -4.61980     -2.72967         0.006996     -0.001839      0.006082
     -4.95056     -4.61980      5.40015         0.006085     -0.000845      0.005930
     -6.75494    -10.75156      6.72061         0.004264      0.008576      0.002744
     -5.01182    -10.75156     -1.38808        -0.005373      0.008601      0.004208
     -9.55723    -10.75156     -1.40921        -0.002172      0.006287     -0.003591
     -6.54350     -9.99162      3.58747         0.012991      0.011776     -0.000079
     -4.80037     -9.99162     -4.52122         0.033661      0.040369     -0.027565
     -9.34578     -9.99162     -4.54235         0.003291      0.004769     -0.000724
     -7.96429     -3.85985      0.40346         0.003832     -0.008003      0.004103
    -12.50970     -3.85985      0.38233         0.003152     -0.005502      0.003998
     -3.41888     -3.85985      0.42460         0.000354     -0.002235      0.000565
     -8.83586     -2.27192      4.45781        -0.009744     -0.016667     -0.001594
     -7.09273     -2.27192     -3.65088        -0.005638     -0.007252     -0.000733
     -4.29045     -2.27192      4.47895        -0.005906     -0.006896      0.000543
     -1.12653     -8.40369     -0.44574        -0.000470      0.005837     -0.002677
     -5.67194     -8.40369     -0.46687        -0.006153      0.007816     -0.004422
    -10.21735     -8.40369     -0.48801        -0.001972      0.005074      0.000577
     -9.61633     -8.80141      3.78290         0.041920     -0.602770     -0.042106
     -7.87320     -8.82141     -4.32579         0.002703     -0.022172      0.005072
     -5.07092     -8.82141      3.80403         0.004011     -0.022199      0.002904
     -4.89146     -2.68964      0.20804        -0.000037      0.020363     -0.002688
     -9.43687     -2.68964      0.18690        -0.006109      0.025765      0.000056
     -0.34605     -2.68964      0.22918        -0.004236      0.025428      0.003166
     -5.76303     -3.44213      4.26238         0.006538      0.013581     -0.005096
     -4.01990     -3.44213     -3.84630         0.001035      0.035451     -0.008349
     -8.56531     -3.44213     -3.86744         0.000327      0.006912     -0.004600
     -4.19936     -9.57390     -0.25031         0.012612     -0.034927     -0.015690
     -8.74477     -9.57390     -0.27145        -0.004704     -0.034839      0.002837
    -13.29018     -9.57390     -0.29258        -0.003080     -0.027428     -0.005609
     -6.62008    -12.25870      2.42762        -0.016376      0.004619      0.007576
    -11.16549    -12.25870      2.40649         0.011240      0.049124      0.025850
     -2.07467    -12.25870      2.44876         0.001714      0.000895     -0.000186
     -7.88771     -6.12694      1.56331         0.024088      0.016439     -0.033979
     -6.14459     -6.12694     -6.54538        -0.020718      0.010402     -0.014072
     -3.34230     -6.12694      1.58445         0.003137     -0.004047      0.004599
     -2.47074     -0.00483     -2.46990        -0.011167      0.051522     -0.019082
     -7.01615     -0.00483     -2.49103         0.013589      0.008097     -0.008354
    -11.56156     -0.00483     -2.51217        -0.001013      0.002438     -0.000568
     -7.49164     -6.13660      6.48197         0.010323      0.012584      0.028884
     -5.74852     -6.13660     -1.62672        -0.011276      0.009021      0.009280
    -10.29393     -6.13660     -1.64786        -0.001960      0.001897     -0.007193
 -----------------------------------------------------------------------------------
    total drift:                               -0.000145      0.000506      0.000616
```

## Frequencies at the wave vectors that the supercell holds, in THz

(0.333, 0.333, 0.000): 1.25 1.26 1.38 1.39 1.45 1.54 1.61 1.73 1.86 1.92 1.94 2.04 2.26 2.28 2.36 2.37 2.41 2.47 2.55 2.67 2.73 2.77 2.81 2.84 2.99 3.01 3.14 3.18 3.31 3.37 3.37 3.56 3.71 3.78 3.82 3.99 4.76 4.81 4.85 5.20 5.52 5.53 5.74 5.75 6.01 6.23 6.24 6.38 6.64 6.72 6.77 7.01 7.09 7.17 7.65 7.66 8.05 8.32 8.44 8.51 8.57 8.81 9.19 9.48 9.49 9.74 9.86 10.04 11.01 11.19 11.30 11.31 11.33 11.40 11.56 11.61 11.65 11.80 11.97 12.12 12.71 12.75 13.18 13.30 13.79 14.10 14.73 15.41 15.46 15.71 15.72 16.37 20.01 20.08 20.24 20.34
